# A search under pressure: Na3Hg2HN6O19

DFT here is VASP in r²SCAN+rVV10.

HgHNO4 at 5 GPa, as DFT relaxed it:
P-1; a 6.276, b 6.996, c 7.276, α 93.2, β 113.2, γ 92.9
Hg 2i 0.984 0.359 0.278
Hg 2i 0.987 0.850 0.209
H 2i 0.719 0.348 0.541
H 2i 0.710 0.107 0.025
N 2i 0.420 0.387 0.116
N 2i 0.594 0.837 0.430
O 2i 0.590 0.496 0.225
O 2i 0.800 0.903 0.469
O 2i 0.782 0.555 0.938
O 2i 0.569 0.107 0.712
O 2i 0.108 0.638 0.413
O 2i 0.879 0.112 0.082
O 2i 0.444 0.221 0.058
O 2i 0.561 0.717 0.539
Hg has 2 O at 2.08–2.12 Å; H has 1 O at 0.97–1.00 Å; N has 3 O at 1.23–1.27 Å.

VASP's OSZICAR for HgHNO4 at 5 GPa, and the stress from its OUTCAR, to which the script adds a correction for the finite basis (the Pulay stress):
       N       E                     dE             d eps       ncg     rms          rms(c)
DAV:   1    -0.351789841695E+03   -0.35179E+03   -0.44148E+00 12170   0.191E+01    0.293E+00
DAV:   2    -0.351734212856E+03    0.55629E-01   -0.33361E-01 14380   0.501E+00    0.148E+00
DAV:   3    -0.351736883763E+03   -0.26709E-02   -0.51749E-02 14730   0.131E+00    0.752E-01
DAV:   4    -0.351737114157E+03   -0.23039E-03   -0.53285E-03 15300   0.637E-01    0.302E-01
DAV:   5    -0.351736810691E+03    0.30347E-03   -0.11475E-03 14660   0.261E-01    0.467E-02
DAV:   6    -0.351736836444E+03   -0.25752E-04   -0.16652E-04 14950   0.760E-02    0.305E-02
DAV:   7    -0.351736837235E+03   -0.79178E-06   -0.65762E-06  7780   0.268E-02
   1 F= -.35173684E+03 E0= -.35173684E+03  d E =-.196349E-19
  in kB      44.22633    43.51660    43.75076    -0.20486    -0.28341    -0.61656
  external pressure =       43.83 kB  Pullay stress =        0.00 kB

NaNO3 at 5 GPa, as DFT relaxed it:
R-3c; a 4.943, b 4.943, c 14.995, α 90.0, β 90.0, γ 120.0
Na 6b 0.000 0.000 0.500
N 6a 0.000 0.000 0.250
O 18e 0.748 0.000 0.250
Na has 6 O at 2.26 Å; N has 3 O at 1.25 Å.

VASP's OSZICAR for NaNO3 at 5 GPa, and the stress from its OUTCAR, to which the script adds a correction for the finite basis (the Pulay stress):
       N       E                     dE             d eps       ncg     rms          rms(c)
DAV:   1    -0.694817650332E+02   -0.69482E+02   -0.13446E+00  6376   0.169E+01    0.901E-01
DAV:   2    -0.694800801566E+02    0.16849E-02   -0.68793E-02  8696   0.298E+00    0.446E-01
DAV:   3    -0.694794839605E+02    0.59620E-03   -0.65673E-03  8544   0.822E-01    0.167E-01
DAV:   4    -0.694790554125E+02    0.42855E-03   -0.64490E-04  7664   0.204E-01    0.358E-02
DAV:   5    -0.694789195024E+02    0.13591E-03   -0.29286E-05  8552   0.106E-01    0.749E-03
DAV:   6    -0.694789283963E+02   -0.88939E-05   -0.15733E-05  6848   0.393E-02    0.416E-03
DAV:   7    -0.694789200941E+02    0.83022E-05   -0.26423E-06  4200   0.161E-02    0.112E-03
DAV:   8    -0.694789195929E+02    0.50126E-06   -0.81099E-07  3976   0.122E-02
   1 F= -.69478920E+02 E0= -.69478920E+02  d E =-.996613E-11
  in kB      47.70778    47.70778    46.23581    -0.00000    -0.00000    -0.00000
  external pressure =       47.22 kB  Pullay stress =        0.00 kB
